# A search under pressure: Sn5PbCO4

DFT here is VASP in r²SCAN+rVV10.

S158 at 2.5 GPa, as DFT relaxed it:
P1; a 7.277, b 8.735, c 13.494, α 81.1, β 87.4, γ 87.9
Sn 0.564 0.262 0.666
Sn 0.131 0.827 0.146
Sn 0.616 0.933 0.095
Sn 0.013 0.459 0.838
Sn 0.494 0.439 0.885
Sn 0.299 0.058 0.571
Sn 0.534 0.828 0.452
Sn 0.793 0.038 0.551
Sn 0.306 0.573 0.389
Sn 0.041 0.795 0.668
Sn 0.957 0.410 0.155
Sn 0.431 0.533 0.166
Sn 0.297 0.063 0.887
Sn 0.789 0.986 0.841
Sn 0.062 0.833 0.435
Sn 0.015 0.271 0.649
Sn 0.027 0.313 0.422
Sn 0.576 0.309 0.434
Sn 0.300 0.534 0.607
Sn 0.800 0.566 0.572
Pb 0.795 0.066 0.303
Pb 0.792 0.621 0.338
Pb 0.316 0.102 0.325
Pb 0.539 0.782 0.691
C 0.286 0.691 0.947
C 0.343 0.229 0.067
C 0.901 0.164 0.988
C 0.844 0.664 0.988
O 0.288 0.096 0.051
O 0.401 0.595 0.998
O 0.501 0.277 0.029
O 0.854 0.256 0.907
O 0.250 0.309 0.124
O 0.202 0.802 0.983
O 0.247 0.330 0.885
O 0.415 0.782 0.153
O 0.933 0.529 0.996
O 0.924 0.017 0.979
O 0.823 0.735 0.900
O 0.263 0.667 0.858
O 0.784 0.711 0.068
O 0.921 0.205 0.071
O 0.558 0.974 0.939
O 0.146 0.583 0.165
Sn has 0 to 4 O at 2.05–3.49 Å; Pb has 0 to 2 C/O at 3.03–3.54 Å; C–O contacts of 1.24–1.32 Å.

VASP's OSZICAR for S158 at 2.5 GPa, and the stress from its OUTCAR, to which the script adds a correction for the finite basis (the Pulay stress):
       N       E                     dE             d eps       ncg     rms          rms(c)
DAV:   1    -0.875004233859E+03   -0.87500E+03   -0.10774E+01 32100   0.515E+01    0.281E+00
DAV:   2    -0.875001233858E+03    0.30000E-02   -0.22111E+00 34950   0.193E+01    0.206E+00
DAV:   3    -0.875069897600E+03   -0.68664E-01   -0.48580E-01 34380   0.798E+00    0.126E+00
DAV:   4    -0.875101486264E+03   -0.31589E-01   -0.14316E-01 35145   0.417E+00    0.617E-01
DAV:   5    -0.875106665076E+03   -0.51788E-02   -0.38075E-02 35295   0.204E+00    0.190E-01
DAV:   6    -0.875106444704E+03    0.22037E-03   -0.81063E-03 33345   0.117E+00    0.136E-01
DAV:   7    -0.875105977620E+03    0.46708E-03   -0.25768E-03 33645   0.446E-01    0.589E-02
DAV:   8    -0.875105633271E+03    0.34435E-03   -0.54358E-04 32265   0.296E-01    0.353E-02
DAV:   9    -0.875105490577E+03    0.14269E-03   -0.17314E-04 24270   0.140E-01    0.128E-02
DAV:  10    -0.875105444152E+03    0.46426E-04   -0.41760E-05 18750   0.113E-01    0.551E-03
DAV:  11    -0.875105450620E+03   -0.64677E-05   -0.12706E-05 15810   0.669E-02
   1 F= -.87510545E+03 E0= -.87509376E+03  d E =-.233724E-01
  in kB      22.72056    22.70711    22.45125     0.00688    -0.00551    -0.00032
  external pressure =       22.63 kB  Pullay stress =        0.00 kB

S52 at 2.5 GPa, as DFT relaxed it:
P1; a 7.304, b 8.861, c 13.657, α 76.9, β 86.9, γ 88.1
Sn 0.859 0.853 0.840
Sn 0.382 0.968 0.894
Sn 0.119 0.376 0.154
Sn 0.637 0.313 0.139
Sn 0.635 0.675 0.632
Sn 0.150 0.259 0.437
Sn 0.889 0.952 0.569
Sn 0.681 0.288 0.425
Sn 0.920 0.041 0.342
Sn 0.188 0.723 0.662
Sn 0.427 0.067 0.336
Sn 0.037 0.436 0.852
Sn 0.558 0.574 0.858
Sn 0.691 0.949 0.095
Sn 0.225 0.870 0.156
Sn 0.426 0.994 0.564
Sn 0.638 0.775 0.410
Sn 0.376 0.466 0.560
Sn 0.935 0.481 0.565
Sn 0.184 0.774 0.437
Pb 0.652 0.210 0.665
Pb 0.935 0.577 0.327
Pb 0.128 0.168 0.678
Pb 0.411 0.536 0.306
C 0.727 0.651 0.068
C 0.669 0.224 0.925
C 0.072 0.143 0.041
C 0.166 0.654 0.001
O 0.699 0.077 0.932
O 0.698 0.535 0.031
O 0.567 0.267 0.994
O 0.204 0.170 0.094
O 0.730 0.323 0.848
O 0.799 0.777 0.011
O 0.389 0.409 0.164
O 0.575 0.821 0.849
O 0.140 0.513 0.993
O 0.051 0.001 0.035
O 0.151 0.675 0.091
O 0.689 0.654 0.159
O 0.200 0.759 0.923
O 0.962 0.251 0.001
O 0.437 0.895 0.048
O 0.848 0.614 0.844
Sn has 0 to 4 O at 2.02–2.57 Å; Pb has 0 or 2 C/O at 2.47–3.59 Å; C–O contacts of 1.26–1.31 Å.

VASP's OSZICAR for S52 at 2.5 GPa, and the stress from its OUTCAR, to which the script adds a correction for the finite basis (the Pulay stress):
       N       E                     dE             d eps       ncg     rms          rms(c)
DAV:   1    -0.875241591570E+03   -0.87524E+03   -0.11454E+01 33060   0.487E+01    0.301E+00
DAV:   2    -0.875217620112E+03    0.23971E-01   -0.20586E+00 34980   0.223E+01    0.211E+00
DAV:   3    -0.875286287231E+03   -0.68667E-01   -0.49180E-01 34200   0.853E+00    0.136E+00
DAV:   4    -0.875319012119E+03   -0.32725E-01   -0.14674E-01 35070   0.499E+00    0.591E-01
DAV:   5    -0.875325203036E+03   -0.61909E-02   -0.39336E-02 35040   0.203E+00    0.259E-01
DAV:   6    -0.875324846970E+03    0.35607E-03   -0.97914E-03 35025   0.115E+00    0.127E-01
DAV:   7    -0.875324496610E+03    0.35036E-03   -0.23034E-03 32925   0.652E-01    0.665E-02
DAV:   8    -0.875324020481E+03    0.47613E-03   -0.69252E-04 33150   0.350E-01    0.264E-02
DAV:   9    -0.875323956283E+03    0.64199E-04   -0.18571E-04 29235   0.157E-01    0.121E-02
DAV:  10    -0.875323867330E+03    0.88953E-04   -0.30771E-05 16680   0.745E-02    0.606E-03
DAV:  11    -0.875323888912E+03   -0.21582E-04   -0.11463E-05 15765   0.645E-02    0.314E-03
DAV:  12    -0.875323877265E+03    0.11647E-04   -0.65686E-06 14235   0.412E-02
   1 F= -.87532388E+03 E0= -.87530723E+03  d E =-.332910E-01
  in kB      22.76250    22.95365    22.63105     0.20709     0.07174    -0.00153
  external pressure =       22.78 kB  Pullay stress =        0.00 kB

Sn at 2.5 GPa, as DFT relaxed it:
I41/amd (origin choice 1); a 5.733, b 5.733, c 3.192, α 90.0, β 90.0, γ 90.0
Sn 4a 0.000 0.000 0.000
Sn has 6 neighbours at 2.98–3.19 Å.

VASP's OSZICAR for Sn at 2.5 GPa, and the stress from its OUTCAR, to which the script adds a correction for the finite basis (the Pulay stress):
       N       E                     dE             d eps       ncg     rms          rms(c)
DAV:   1    -0.484461312883E+02   -0.48446E+02   -0.87752E-01 19512   0.177E+01    0.943E-01
DAV:   2    -0.484522428565E+02   -0.61116E-02   -0.26991E-02 19936   0.455E+00    0.732E-01
DAV:   3    -0.484573387688E+02   -0.50959E-02   -0.13690E-02 17280   0.310E+00    0.119E-01
DAV:   4    -0.484573173548E+02    0.21414E-04   -0.90153E-04 16992   0.147E+00    0.542E-02
DAV:   5    -0.484572297792E+02    0.87576E-04   -0.33957E-04 17520   0.178E-01    0.254E-02
DAV:   6    -0.484572297561E+02    0.23090E-07   -0.37152E-05 13304   0.635E-02    0.601E-03
DAV:   7    -0.484572056850E+02    0.24071E-04   -0.43989E-06 13448   0.581E-02    0.154E-03
DAV:   8    -0.484572163035E+02   -0.10618E-04   -0.49494E-07  8256   0.272E-02    0.176E-03
DAV:   9    -0.484572147905E+02    0.15130E-05   -0.20828E-07  7448   0.159E-02    0.257E-04
DAV:  10    -0.484572150251E+02   -0.23464E-06   -0.17097E-07  7388   0.165E-02
   1 F= -.48457215E+02 E0= -.48454916E+02  d E =-.459763E-02
  in kB      27.77587    27.77587    11.17083    -0.00000    -0.00000    -0.00000
  external pressure =       22.24 kB  Pullay stress =        0.00 kB

Pb at 2.5 GPa, as DFT relaxed it:
Fm-3m; a 4.891, b 4.891, c 4.891, α 90.0, β 90.0, γ 90.0
Pb 4a 0.000 0.000 0.000
Pb has 12 neighbours at 3.46 Å.

VASP's OSZICAR for Pb at 2.5 GPa, and the stress from its OUTCAR, to which the script adds a correction for the finite basis (the Pulay stress):
       N       E                     dE             d eps       ncg     rms          rms(c)
DAV:   1    -0.555550889959E+02   -0.55555E+02   -0.19066E-01  5376   0.630E+00    0.323E-01
DAV:   2    -0.555507548405E+02    0.43342E-02   -0.92759E-03  5312   0.139E+00    0.117E-01
DAV:   3    -0.555505539793E+02    0.20086E-03   -0.18336E-03  5776   0.592E-01    0.393E-02
DAV:   4    -0.555506351380E+02   -0.81159E-04   -0.16012E-04  5600   0.708E-02    0.496E-03
DAV:   5    -0.555506374190E+02   -0.22810E-05   -0.21650E-06  5552   0.120E-02    0.327E-03
DAV:   6    -0.555506410830E+02   -0.36640E-05   -0.93222E-07  5552   0.400E-03    0.843E-04
DAV:   7    -0.555506416426E+02   -0.55964E-06   -0.35407E-08  4496   0.231E-03    0.155E-04
DAV:   8    -0.555506415045E+02    0.13810E-06   -0.89522E-09  2800   0.590E-04
   1 F= -.55550642E+02 E0= -.55547370E+02  d E =-.654288E-02
  in kB      23.36811    23.36811    23.36811     0.00000     0.00000    -0.00000
  external pressure =       23.37 kB  Pullay stress =        0.00 kB

SnO2 at 2.5 GPa, as DFT relaxed it:
P42/mnm; a 4.725, b 4.725, c 3.194, α 90.0, β 90.0, γ 90.0
Sn 2b 0.000 0.000 0.500
O 4f 0.694 0.306 0.500
Sn has 6 O at 2.04–2.06 Å.

VASP's OSZICAR for SnO2 at 2.5 GPa, and the stress from its OUTCAR, to which the script adds a correction for the finite basis (the Pulay stress):
       N       E                     dE             d eps       ncg     rms          rms(c)
DAV:   1    -0.833344769532E+02   -0.83334E+02   -0.18642E+00  3984   0.266E+01    0.231E+00
DAV:   2    -0.833318440550E+02    0.26329E-02   -0.95040E-02  3680   0.961E+00    0.176E+00
DAV:   3    -0.833335239264E+02   -0.16799E-02   -0.10070E-02  3696   0.109E+00    0.640E-01
DAV:   4    -0.833337733475E+02   -0.24942E-03   -0.70314E-04  3808   0.835E-01    0.644E-02
DAV:   5    -0.833337998166E+02   -0.26469E-04   -0.12711E-04  3888   0.119E-01    0.176E-02
DAV:   6    -0.833337975543E+02    0.22623E-05   -0.42562E-06  3376   0.112E-01    0.542E-03
DAV:   7    -0.833337968589E+02    0.69546E-06   -0.52145E-07  2144   0.135E-02
   1 F= -.83333797E+02 E0= -.83333797E+02  d E =-.318576E-19
  in kB      22.80509    22.80509    22.84373     0.00000     0.00000     0.00000
  external pressure =       22.82 kB  Pullay stress =        0.00 kB

C at 2.5 GPa, as DFT relaxed it:
P63/mmc; a 2.450, b 2.450, c 6.392, α 90.0, β 90.0, γ 120.0
C 2b 0.000 0.000 0.250
C 2c 0.333 0.667 0.250
C–C contacts of 1.41 Å.

VASP's OSZICAR for C at 2.5 GPa, and the stress from its OUTCAR, to which the script adds a correction for the finite basis (the Pulay stress):
       N       E                     dE             d eps       ncg     rms          rms(c)
DAV:   1    -0.394934271486E+02   -0.39493E+02   -0.58405E-01  4720   0.966E+00    0.571E-01
DAV:   2    -0.394901339821E+02    0.32932E-02   -0.79382E-03  5056   0.749E-01    0.332E-01
DAV:   3    -0.394892852735E+02    0.84871E-03   -0.19851E-03  5472   0.370E-01    0.399E-02
DAV:   4    -0.394892917083E+02   -0.64348E-05   -0.91545E-05  5360   0.678E-02    0.144E-02
DAV:   5    -0.394892924606E+02   -0.75227E-06   -0.17612E-06  5256   0.122E-02
   1 F= -.39489292E+02 E0= -.39488814E+02  d E =-.957142E-03
  in kB      22.91938    22.91938    17.81110     0.00000     0.00000    -0.00000
  external pressure =       21.22 kB  Pullay stress =        0.00 kB
